# Phonons of Br in DFT: Be2VBr8

Calculated with VASP (r²SCAN+rVV10) and phonopy.

## The displacements

| Run | Atom | Displacement (Å) | Energy above the undisplaced cell (meV) | Restoring force over displacement (eV/Å²) | Electronic steps |
| --- | --- | --- | --- | --- | --- |
| 1 | Br 1 | −0.0126 0.0155 0.0000 | 0.72 | 2.877 | 8 |
| 2 | Br 1 | −0.0123 −0.0000 0.0158 | 1.09 | 5.435 | 8 |
| 3 | Br 1 | 0.0126 −0.0155 0.0000 | 0.42 | 2.832 | 8 |
| 4 | Br 1 | 0.0123 0.0000 −0.0158 | 1.12 | 5.610 | 8 |

## The run that the report quotes

```
DAV:   2    -0.418165249973E+03   -0.95079E-02   -0.69974E-02  2632   0.664E-01    0.584E-01
DAV:   3    -0.418165812631E+03   -0.56266E-03   -0.19125E-02  2568   0.385E-01    0.797E-02
DAV:   4    -0.418165798875E+03    0.13757E-04   -0.20881E-03  2536   0.102E-01    0.486E-02
DAV:   5    -0.418165849727E+03   -0.50853E-04   -0.22889E-04  2568   0.408E-02    0.155E-02
DAV:   6    -0.418165855605E+03   -0.58779E-05   -0.22884E-05  2544   0.122E-02    0.709E-03
DAV:   7    -0.418165854284E+03    0.13216E-05   -0.36743E-06  2056   0.608E-03    0.125E-03
DAV:   8    -0.418165854865E+03   -0.58134E-06   -0.26058E-07  1408   0.155E-03
   1 F= -.41816585E+03 E0= -.41816585E+03  d E =-.159836E-19
```

```
  FREE ENERGIE OF THE ION-ELECTRON SYSTEM (eV)
  ---------------------------------------------------
  free  energy   TOTEN  =      -418.16585487 eV

  energy  without entropy=     -418.16585487  energy(sigma->0) =     -418.16585487
 POSITION                                       TOTAL-FORCE (eV/Angst)
 -----------------------------------------------------------------------------------
    -10.15017     -1.48092      0.99612        -0.015885      0.042133      0.130531
     -6.77499     -3.56670      1.01188         0.001263     -0.009501      0.000873
    -10.16248      2.69065      1.01188         0.000099     -0.008330      0.002415
     -6.77499      0.60486      1.01188         0.001103     -0.007920      0.000970
     -3.38749     -1.48092      1.01188         0.000048     -0.009451     -0.000228
     -6.77499      4.77643      1.01188         0.001595     -0.007072      0.001368
     -3.38749      2.69065      1.01188         0.000099     -0.007569      0.002358
    -13.54998      0.60486      1.01188         0.001716     -0.009695      0.001267
    -10.16248     -0.60486      5.34798         0.000179      0.011671     -0.002826
     -6.77499     -2.69065      5.34798        -0.000181      0.008945      0.000035
    -10.16248      3.56670      5.34798        -0.001196      0.004324     -0.002190
     -6.77499      1.48092      5.34798        -0.000141      0.009593     -0.000238
    -16.93747     -0.60486      5.34798         0.000158      0.009965     -0.002768
    -13.54998     -2.69065      5.34798         0.000228      0.009138     -0.000285
    -10.16248     -4.77643      5.34798        -0.001150      0.012309     -0.001967
    -13.54998      1.48092      5.34798         0.000041      0.009603     -0.000393
    -10.16248      1.48092      7.66032         0.000117      0.007209     -0.003808
     -6.77499     -0.60486      7.66032         0.000258      0.008572     -0.000842
    -16.93747     -2.69065      7.66032         0.005884     -0.048705     -0.107996
    -13.54998     -4.77643      7.66032         0.000173      0.008115     -0.001274
    -16.93747      1.48092      7.66032        -0.000463      0.016167     -0.007977
    -13.54998     -0.60486      7.66032         0.000772      0.008636     -0.001254
    -10.16248     -2.69065      7.66032        -0.000064      0.009120      0.001365
    -13.54998      3.56670      7.66032         0.000331      0.008418     -0.001394
    -10.16248      0.60486      3.32422         0.002003     -0.007330     -0.001869
     -6.77499     -1.48092      3.32422         0.000141     -0.009018     -0.000342
    -10.16248      4.77643      3.32422        -0.000089     -0.009649     -0.000493
     -6.77499      2.69065      3.32422         0.000164     -0.009600      0.000269
     -3.38749      0.60486      3.32422        -0.000084     -0.008447     -0.000566
    -13.54998     -1.48092      3.32422         0.000839     -0.009040     -0.000887
    -10.16248     -3.56670      3.32422         0.002029     -0.013046     -0.002007
    -13.54998      2.69065      3.32422         0.000013     -0.009546      0.000154
 -----------------------------------------------------------------------------------
    total drift:                               -0.000060     -0.000070     -0.000112
```

## Frequencies at the wave vectors that the supercell holds, in THz

(0.500, 0.500, 0.000): 0.71 0.96 1.20 2.03 2.13 2.34 2.44 2.80 3.29 3.77 7.41 7.64

(0.375, 0.125, 0.500): 1.12 1.12 1.55 1.55 2.04 2.04 2.44 2.44 3.29 3.29 7.55 7.55

(−0.250, 0.250, 0.000): 1.43 1.47 1.51 1.62 2.42 2.47 2.52 2.59 2.85 2.88 7.30 7.41
